# Phonons of WS2 in DFT: SbWS4F

Calculated with VASP (r²SCAN+rVV10) and phonopy.

## The displacements

| Run | Atom | Displacement (Å) | Energy above the undisplaced cell (meV) | Restoring force over displacement (eV/Å²) | Electronic steps |
| --- | --- | --- | --- | --- | --- |
| 1 | S 1 | −0.0114 −0.0066 −0.0150 | 2.84 | 14.759 | 11 |
| 2 | W 49 | −0.0114 −0.0066 −0.0150 | 5.71 | 28.601 | 11 |
| 3 | S 1 | 0.0114 0.0066 0.0150 | 3.18 | 15.401 | 10 |
| 4 | W 49 | 0.0114 0.0066 0.0150 | 5.70 | 28.489 | 11 |

## The run that the report quotes

```
DAV:   5    -0.171717335599E+04   -0.22339E-03   -0.89912E-03  5760   0.198E-01    0.376E-01
DAV:   6    -0.171717277506E+04    0.58094E-03   -0.22920E-03  5832   0.113E-01    0.281E-01
DAV:   7    -0.171717283306E+04   -0.58008E-04   -0.30241E-04  5400   0.357E-02    0.561E-02
DAV:   8    -0.171717283507E+04   -0.20090E-05   -0.45564E-05  5472   0.112E-02    0.378E-02
DAV:   9    -0.171717283976E+04   -0.46881E-05   -0.18475E-05  4982   0.685E-03    0.253E-02
DAV:  10    -0.171717283690E+04    0.28611E-05   -0.33953E-06  3384   0.411E-03    0.131E-02
DAV:  11    -0.171717283712E+04   -0.22370E-06   -0.22138E-06  3254   0.265E-03
   1 F= -.17171728E+04 E0= -.17171728E+04  d E =-.978142E-73
```

```
  FREE ENERGIE OF THE ION-ELECTRON SYSTEM (eV)
  ---------------------------------------------------
  free  energy   TOTEN  =     -1717.17283712 eV

  energy  without entropy=    -1717.17283712  energy(sigma->0) =    -1717.17283712
 POSITION                                       TOTAL-FORCE (eV/Angst)
 -----------------------------------------------------------------------------------
     -9.51227     -3.66128    -10.91468         0.000078      0.000045     -0.010617
     -6.34152     -3.66128    -10.91468         0.000328      0.000111     -0.009170
    -12.68303      1.83064    -10.91468        -0.000043      0.000237     -0.009562
     -9.51227      1.83064    -10.91468        -0.000168     -0.000091     -0.009536
     -6.34152      1.83064    -10.91468         0.000184     -0.000156     -0.009562
     -3.17076      1.83064    -10.91468        -0.000100      0.000331     -0.009314
    -11.09765     -0.91532    -10.91468         0.000099     -0.000136     -0.009107
     -7.92690     -0.91532    -10.91468         0.000260      0.000228     -0.009170
     -4.75614     -0.91532    -10.91468        -0.000187     -0.000108     -0.009701
     -1.58538     -0.91532    -10.91468         0.000237     -0.000252     -0.009314
     -7.92690      4.57660    -10.91468        -0.000068      0.000154     -0.009107
    -14.26841     -0.91532    -10.91468        -0.000163     -0.000100     -0.009536
     -7.92690     -4.57660     -4.67906        -0.007865      0.025907      0.041078
    -14.26841      0.91532     -4.67906        -0.000214      0.001188     -0.008333
    -11.09765      0.91532     -4.67906         0.000978     -0.000244     -0.008095
     -7.92690      0.91532     -4.67906         0.000922     -0.000779     -0.008333
     -4.75614      0.91532     -4.67906         0.001429     -0.001067     -0.008035
     -1.58538      0.91532     -4.67906         0.110807      0.063974      0.113712
     -9.51227     -1.83064     -4.67906         0.018504     -0.019765      0.041078
     -6.34152     -1.83064     -4.67906         0.000260      0.000150     -0.007654
     -3.17076     -1.83064     -4.67906        -0.000210      0.001771     -0.008035
     -9.51227      3.66128     -4.67906        -0.005844      0.005746     -0.003943
     -6.34152      3.66128     -4.67906         0.000278      0.000969     -0.008095
    -12.68303     -1.83064     -4.67906         0.002054     -0.007935     -0.003943
     -9.51227     -3.66128     -7.79218         0.000061      0.000035      0.008344
     -6.34152     -3.66128     -7.79218         0.000126     -0.000235      0.009792
    -12.68303      1.83064     -7.79218        -0.000043      0.000237      0.009431
     -9.51227      1.83064     -7.79218        -0.000169     -0.000177      0.009381
     -6.34152      1.83064     -7.79218         0.000184     -0.000156      0.009431
     -3.17076      1.83064     -7.79218         0.000111     -0.000020      0.009950
    -11.09765     -0.91532     -7.79218         0.000508     -0.000142      0.009736
     -7.92690     -0.91532     -7.79218        -0.000140      0.000226      0.009792
     -4.75614     -0.91532     -7.79218        -0.000117     -0.000068      0.009539
     -1.58538     -0.91532     -7.79218         0.000038      0.000106      0.009950
     -7.92690      4.57660     -7.79218         0.000131      0.000511      0.009736
    -14.26841     -0.91532     -7.79218        -0.000237     -0.000058      0.009381
     -7.92690     -4.57660     -1.55656         0.095307     -0.033784      0.115031
    -14.26841      0.91532     -1.55656         0.001459      0.001510      0.010981
    -11.09765      0.91532     -1.55656        -0.000055      0.000942      0.010875
     -7.92690      0.91532     -1.55656         0.002037      0.000509      0.010981
     -4.75614      0.91532     -1.55656        -0.000102     -0.000634      0.010667
     -1.58538      0.91532     -1.55656         0.015877      0.009166      0.034639
     -9.51227     -1.83064     -1.55656         0.018395      0.099430      0.115031
     -6.34152     -1.83064     -1.55656         0.006959      0.004018      0.016341
     -3.17076     -1.83064     -1.55656        -0.000600      0.000228      0.010667
     -9.51227      3.66128     -1.55656        -0.005736     -0.001704      0.012645
     -6.34152      3.66128     -1.55656         0.000788     -0.000519      0.010875
    -12.68303     -1.83064     -1.55656        -0.004343     -0.004116      0.012645
     -9.50083     -3.65467     -3.10280        -0.308292     -0.177992     -0.445743
     -6.34152     -3.66128     -3.11781         0.017591     -0.009382     -0.011112
    -12.68303      1.83064     -3.11781         0.000340      0.002775      0.003307
     -9.51227      1.83064     -3.11781         0.004890      0.000702      0.000716
     -6.34152      1.83064     -3.11781         0.002573     -0.001093      0.003307
     -3.17076      1.83064     -3.11781         0.002465      0.014651     -0.011392
    -11.09765     -0.91532     -3.11781         0.011471     -0.009139     -0.011666
     -7.92690     -0.91532     -3.11781         0.000671      0.019925     -0.011112
     -4.75614     -0.91532     -3.11781         0.001223      0.000706      0.000776
     -1.58538     -0.91532     -3.11781         0.013921     -0.005191     -0.011392
     -7.92690      4.57660     -3.11781        -0.002179      0.014503     -0.011666
    -14.26841     -0.91532     -3.11781         0.003053      0.003884      0.000716
     -7.92690     -4.57660     -9.35343         0.000024      0.000175     -0.000005
    -14.26841      0.91532     -9.35343        -0.000074      0.000112      0.000136
    -11.09765      0.91532     -9.35343         0.000223      0.000193      0.000136
     -7.92690      0.91532     -9.35343         0.000060     -0.000120      0.000136
     -4.75614      0.91532     -9.35343         0.000005      0.000187      0.000140
     -1.58538      0.91532     -9.35343        -0.000019     -0.000011     -0.000036
     -9.51227     -1.83064     -9.35343         0.000163     -0.000067     -0.000005
     -6.34152     -1.83064     -9.35343         0.000116      0.000067      0.000308
     -3.17076     -1.83064     -9.35343         0.000164     -0.000089      0.000140
     -9.51227      3.66128     -9.35343        -0.000497      0.000099      0.000312
     -6.34152      3.66128     -9.35343         0.000279      0.000096      0.000136
    -12.68303     -1.83064     -9.35343        -0.000163     -0.000480      0.000312
 -----------------------------------------------------------------------------------
    total drift:                                0.000117      0.000064      0.000144
```

## Frequencies at the wave vectors that the supercell holds, in THz

(0.167, 0.167, 0.000): 2.87 2.97 3.55 3.63 4.49 4.54 9.54 9.60 10.33 10.42 10.50 10.55 10.75 10.81 11.55 11.66 12.32 12.48

(0.000, 0.500, 0.000): 3.94 4.01 4.34 4.49 5.29 5.34 9.69 9.78 10.26 10.33 10.35 10.57 11.25 11.28 11.30 11.34 12.30 12.31

(−0.333, −0.333, 0.000): 4.33 4.33 4.61 4.61 5.57 5.60 10.13 10.13 10.68 10.68 10.76 10.76 10.80 10.90 10.92 11.01 11.91 11.91
